# A search for the first reaction for S1: Cr2Se2O7

Its self-consistent runs, the preliminary ones and those for corrections included. Energies and band edges depend on the cutoff and k-points, and different programs and functionals share no zero
| Program | Functional | Cutoff (eV) | Cell | Å³/atom | k-points | Energy (eV) | Pressure (GPa) | Largest force (eV/Å) |
| --- | --- | --- | --- | --- | --- | --- | --- | --- |
| VASP | r2scan+rvv10 (spin) | 500 | Cr4O6 | 9.773 | 13 | −125.14555 |  | 0.0436 |
| VASP | r2scan+rvv10 (spin) | 600 | Cr4O6 | 9.686 | 10 | −125.20748 | 0.102 | 0.0005 |
| VASP | r2scan+rvv10 | 500 | Cr4O6 | 9.686 | 13 | −117.00098 |  | 1.2994 |
| VASP | r2scan+rvv10 (spin) | 500 | Cr4O6 | 9.686 | 13 | −125.14691 |  | 0.0029 |
| VASP | r2scan+rvv10 (spin) | 500 | Cr4O6 | 9.686 | 13 | −125.13954 |  | 0.4577 |
| VASP | r2scan+rvv10 (spin) | 500 | Cr4O6 | 9.686 | 13 | −125.25606 |  | 0.2017 |
| VASP | r2scan+rvv10 (spin) | 500 | Cr4O6 | 9.686 | 13 | −125.39213 |  | 0.3998 |
| VASP | r2scan+rvv10 (spin) | 500 | Cr8O12 | 9.686 | 16 | −250.62409 |  | 0.5019 |
| VASP | r2scan+rvv10 (spin) | 600 | Cr4O6 | 9.569 | 10 | −125.51719 | 0.011 | 0.0075 |
| VASP | r2scan+rvv10 (spin) | 600 | Cr8O12 | 9.587 | 8 | −250.88161 | 0.012 | 0.0080 |
| VASP | r2scan+rvv10 (spin) | 500 | Cr4Se6O18 | 14.634 | 6 | −293.92446 |  | 0.1885 |
| VASP | r2scan+rvv10 (spin) | 600 | Cr4Se6O18 | 13.552 | 4 | −294.27061 | 0.061 | 0.0071 |
| VASP | r2scan+rvv10 | 500 | Cr4Se6O18 | 13.552 | 6 | −284.11937 |  | 0.8882 |
| VASP | r2scan+rvv10 (spin) | 500 | Cr4Se6O18 | 13.552 | 6 | −294.22178 |  | 0.0222 |
| VASP | r2scan+rvv10 (spin) | 500 | Cr4Se6O18 | 13.552 | 6 | −294.27627 |  | 0.1944 |
| VASP | r2scan+rvv10 (spin) | 500 | Cr4Se6O18 | 13.552 | 6 | −294.22489 |  | 0.0254 |
| VASP | r2scan+rvv10 (spin) | 500 | Cr4Se6O18 | 13.552 | 6 | −294.30361 |  | 0.1927 |
| VASP | r2scan+rvv10 (spin) | 600 | Cr4Se6O18 | 13.552 | 12 | −294.35351 | −0.113 | 0.1761 |
| VASP | r2scan+rvv10 (spin) | 500 | Al10O16 | 9.125 | 8 | −240.58110 |  | 0.3450 |
| VASP | r2scan+rvv10 (spin) | 600 | Al10O16 | 9.067 | 8 | −240.60409 | 0.070 | 0.0062 |
| VASP | r2scan+rvv10 | 500 | Al10O16 | 9.067 | 10 | −240.20854 |  | 0.4591 |
| VASP | r2scan+rvv10 (spin) | 500 | Al10O16 | 9.067 | 10 | −240.61187 |  | 0.0062 |
| VASP | r2scan+rvv10 (spin) | 500 | Al10O16 | 9.067 | 10 | −240.59540 |  | 0.0713 |
| VASP | r2scan+rvv10 (spin) | 500 | Al10O16 | 9.067 | 18 | −240.59589 |  | 0.0715 |
| VASP | r2scan+rvv10 (spin) | 600 | Al10O16 | 9.067 | 24 | −240.60616 | 0.078 | 0.0064 |
| VASP | r2scan+rvv10 (spin) | 500 | Al4O6 | 8.514 | 13 | −95.09788 |  | 0.0292 |
| VASP | r2scan+rvv10 | 600 | Al4O6 | 8.441 | 10 | −95.10422 | 0.030 | 0.0027 |
| VASP | r2scan+rvv10 | 600 | Al4O6 | 8.441 | 32 | −95.10554 | 0.064 | 0.0028 |
| VASP | r2scan+rvv10 (spin) | 500 | Al4O6 | 9.364 | 20 | −94.79500 |  | 0.0631 |
| VASP | r2scan+rvv10 | 600 | Al4O6 | 9.300 | 13 | −94.79479 | 0.026 | 0.0050 |
| VASP | r2scan+rvv10 | 600 | Al4O6 | 9.300 | 69 | −94.79678 | 0.013 | 0.0050 |
| VASP | r2scan+rvv10 (spin) | 500 | Al16O24 | 8.998 | 8 | −379.15759 |  | 0.0680 |
| VASP | r2scan+rvv10 | 600 | Al16O24 | 8.921 | 6 | −379.18509 | −0.019 | 0.0153 |
| VASP | r2scan+rvv10 | 600 | Al16O24 | 8.921 | 18 | −379.18873 | 0.033 | 0.0154 |
| VASP | r2scan+rvv10 (spin) | 500 | Al4Se6O18 | 13.373 | 6 | −264.12171 |  | 0.1239 |
| VASP | r2scan+rvv10 | 600 | Al4Se6O18 | 12.854 | 4 | −264.21915 | 0.034 | 0.0041 |
| VASP | r2scan+rvv10 | 600 | Al4Se6O18 | 12.854 | 12 | −264.22109 | 0.011 | 0.0045 |
| VASP | r2scan+rvv10 (spin) | 500 | Al4Se8O22 | 13.350 | 6 | −320.20110 |  | 0.1913 |
| VASP | r2scan+rvv10 | 600 | Al4Se8O22 | 13.111 | 5 | −320.23964 | 0.080 | 0.0226 |
| VASP | r2scan+rvv10 | 600 | Al4Se8O22 | 13.111 | 20 | −320.24104 | 0.070 | 0.0241 |
